# A search for hops corrected by DFT for F1-1: KY6AgAuBr21

Its self-consistent runs
| Program | Functional | Cutoff (eV) | Cell | Å³/atom | k-points | Energy (eV) | Pressure (GPa) | Largest force (eV/Å) |
| --- | --- | --- | --- | --- | --- | --- | --- | --- |
| VASP | r2scan+rvv10 (charge +1) | 600 | K2Ag2Y12Au2Br41 | 34.022 | 1 | −1040.07676 | −0.646 | 0.2268 |
| VASP | r2scan+rvv10 (charge +1) | 600 | K2Ag2Y12Au2Br41 | 34.022 | 1 | −1040.10976 | −0.616 | 0.0467 |
| VASP | r2scan+rvv10 (charge +1) | 600 | K2Ag2Y12Au2Br41 | 34.022 | 1 | −1037.14705 | −0.685 | 1.1383 |
| VASP | r2scan+rvv10 (charge +1) | 600 | K2Ag2Y12Au2Br41 | 34.022 | 1 | −1037.53149 | −0.708 | 0.8183 |
| VASP | r2scan+rvv10 (charge +1) | 600 | K2Ag2Y12Au2Br41 | 34.022 | 1 | −1037.78613 | −0.659 | 0.4970 |
| VASP | r2scan+rvv10 (charge +1) | 600 | K2Ag2Y12Au2Br41 | 34.022 | 1 | −1037.93059 | −0.605 | 0.8855 |
| VASP | r2scan+rvv10 (charge +1) | 600 | K2Ag2Y12Au2Br41 | 34.022 | 1 | −1038.07556 | −0.610 | 0.6326 |
| VASP | r2scan+rvv10 (charge +1) | 600 | K2Ag2Y12Au2Br41 | 34.022 | 1 | −1038.26703 | −0.701 | 0.6046 |
| VASP | r2scan+rvv10 (charge +1) | 600 | K2Ag2Y12Au2Br41 | 34.022 | 1 | −1038.36555 | −0.644 | 0.4737 |
| VASP | r2scan+rvv10 (charge +1) | 600 | K2Ag2Y12Au2Br41 | 34.022 | 1 | −1038.48258 | −0.645 | 0.4297 |
| VASP | r2scan+rvv10 (charge +1) | 600 | K2Ag2Y12Au2Br41 | 34.022 | 1 | −1038.57744 | −0.628 | 0.3494 |
| VASP | r2scan+rvv10 (charge +1) | 600 | K2Ag2Y12Au2Br41 | 34.022 | 1 | −1038.70401 | −0.638 | 0.3730 |
| VASP | r2scan+rvv10 (charge +1) | 600 | K2Ag2Y12Au2Br41 | 34.022 | 1 | −1038.89178 | −0.629 | 0.3279 |
